# Powder patterns and thermal motion: Np5Ge4F28, polymorph F2

DFT here is VASP in r²SCAN+rVV10.

The nominal charges in Np5Ge4F28 are Np +4, Ge +2 and F -1.

Conventional cell of polymorph F2 at 300 K, from DFT's static cell and PET-OMat's expansion by zero-point and thermal motion together
Polymorph F2's values are those of ordering F2-1 (P1, 37 atoms) alone. It stands for 100% of the weight at 300 K, which is its own and that of any other orderings that weren't calculated and are assigned to it. It is periodic, so disorder among the sites isn't included.
| Space group | a (Å) | b | c | α (°) | β | γ |
| --- | --- | --- | --- | --- | --- | --- |
| P1 | 8.174 | 8.324 | 8.645 | 83.6 | 87.6 | 85.1 |

Its highest X-ray peaks from 2θ = 3.1° to 70°, simulated for a wavelength of 1.5406 Å and lines 0.12° wide, each given by the reflection that adds the most at its top
| h k l | d (Å) | 2θ (°) | Peak's height (highest = 100) |
| --- | --- | --- | --- |
| 0 0 2 | 4.293 | 20.67 | 75 |
| 0 2 0 | 4.122 | 21.54 | 86 |
| 1 0 2 | 3.848 | 23.09 | 100 |
| 1 2 0 | 3.805 | 23.36 | 85 |
| 2 0 −1 | 3.633 | 24.48 | 71 |
| −1 2 1 | 3.386 | 26.30 | 70 |

Mean square displacements in F2 at 300 K, in PET-OMat (Å²)
| F | Ge | Np |
| --- | --- | --- |
| 0.0309 | 0.0261 | 0.0113 |

Limits and warnings
Texture, absorption, anomalous scattering and diffuse scattering are left out.
The peaks' angles have no error bar, since PET-OMat's relaxed structure is too far from DFT's for their lines to be compared.
Each ordering is periodic, so lines that come only from its order would be weaker, broader or absent in a disordered sample.
The neutron pattern is the nuclei's alone, with no magnetic lines.
For these phonons DFT's structure of F2 was relaxed afresh in PET-OMat, which changed it by 11.0% in volume and up to 0.62 Å in an atom's place. Only the thermal motion and expansion come from the result, which can differ from the search's structure too.
In F2 46% of the rms force at 300 K isn't harmonic, so its values at that temperature and above are rough.
No separate long-range electric term is added to the phonons, so the splitting of longitudinal from transverse optical modes is missing at Γ and rough near it.

Potential
The potential here is PET-OMat (pet-omat-s v1.0.0), an open one that learned PBE and covers these elements. It has no spin–orbit coupling, and no bar covers that. Np is given a mass of 237.05, and the heat and damage of radioactive decay are left out.
